# More states and competing phases in DFT: Y2Si3Se3F30

DFT here is VASP in r²SCAN+rVV10.

S14, as DFT relaxed it:
P1; a 6.184, b 7.646, c 12.510, α 99.4, β 98.0, γ 100.3
Y 0.033 0.134 0.433
Y 0.588 0.744 0.348
Si 0.464 0.213 0.314
Si 0.156 0.675 0.479
Si 0.831 0.467 0.096
Se 0.993 0.260 0.750
Se 0.392 0.870 0.066
Se 0.762 0.714 0.686
F 0.606 0.396 0.015
F 0.358 0.684 0.966
F 0.536 0.676 0.748
F 0.757 0.470 0.673
F 0.497 0.188 0.184
F 0.484 0.438 0.326
F 0.876 0.648 0.439
F 0.121 0.222 0.613
F 0.967 0.633 0.059
F 0.441 0.699 0.512
F 0.182 0.459 0.780
F 0.969 0.317 0.104
F 0.742 0.245 0.357
F 0.200 0.663 0.347
F 0.180 0.141 0.798
F 0.366 0.000 0.965
F 0.129 0.697 0.610
F 0.749 0.974 0.484
F 0.954 0.746 0.803
F 0.421 0.226 0.446
F 0.673 0.922 0.079
F 0.756 0.956 0.725
F 0.788 0.538 0.215
F 0.451 0.696 0.166
F 0.870 0.904 0.299
F 0.924 0.309 0.882
F 0.188 0.904 0.488
F 0.125 0.448 0.464
F 0.183 0.179 0.278
F 0.437 0.983 0.305
Y has 8 F at 2.16–2.41 Å; Si has 4 or 6 F at 1.55–1.72 Å; Se has 4 F at 1.69–2.02 Å.

The relaxation of S14 on the coarser k-mesh, printed by the script:
step   energy/eV  volume/Å³  force/(eV/Å)  pressure/GPa  cycles
   1  -306.95331    573.101        1.1959         1.923      13
   2  -306.95412    561.707        1.2174         2.339      12
   3  -307.07947    566.975        0.1789         0.059      10
   4  -307.08068     568.14        0.1354        -0.195      12
   5   -307.0868    568.097        0.0819        -0.086      11
   6  -307.08165    565.612         0.106          0.07      13
   7  -307.08887    565.104        0.0538        -0.001      11
   8  -307.08941    564.231        0.0623        -0.008      11
   9  -307.09129    565.331        0.0281        -0.019      11

VASP's OSZICAR for S14, on the final 4×3×2 k-mesh:
       N       E                     dE             d eps       ncg     rms          rms(c)
DAV:   1    -0.307213689106E+03   -0.30721E+03   -0.58636E+00  6720   0.173E+01    0.430E+00
DAV:   2    -0.307105889053E+03    0.10780E+00   -0.80561E-01  7400   0.645E+00    0.314E+00
DAV:   3    -0.307096126950E+03    0.97621E-02   -0.91477E-02  7304   0.149E+00    0.150E+00
DAV:   4    -0.307094131102E+03    0.19958E-02   -0.17200E-02  7480   0.100E+00    0.535E-01
DAV:   5    -0.307091746407E+03    0.23847E-02   -0.40439E-03  7672   0.510E-01    0.153E-01
DAV:   6    -0.307091574867E+03    0.17154E-03   -0.24420E-03  7624   0.276E-01    0.121E-01
DAV:   7    -0.307091278013E+03    0.29685E-03   -0.31648E-04  8176   0.223E-01    0.344E-02
DAV:   8    -0.307091277026E+03    0.98721E-06   -0.41903E-04  7352   0.117E-01    0.368E-02
DAV:   9    -0.307091254070E+03    0.22956E-04   -0.35972E-05  5024   0.656E-02    0.229E-02
DAV:  10    -0.307091260073E+03   -0.60039E-05   -0.47782E-05  5232   0.532E-02
   1 F= -.30709126E+03 E0= -.30709126E+03  d E =-.324265E-41

S20, as DFT relaxed it:
P1; a 6.178, b 7.606, c 12.799, α 73.5, β 81.6, γ 79.2
Y 0.566 0.815 0.965
Y 0.981 0.424 0.041
Si 0.143 0.597 0.634
Si 0.066 0.877 0.092
Si 0.479 0.361 0.920
Se 0.721 0.146 0.690
Se 0.552 0.874 0.287
Se 0.751 0.317 0.349
F 0.906 0.295 0.615
F 0.282 0.730 0.659
F 0.563 0.945 0.785
F 0.215 0.392 0.886
F 0.912 0.440 0.388
F 0.505 0.633 0.329
F 0.931 0.578 0.717
F 0.076 0.677 0.515
F 0.182 0.907 0.961
F 0.967 0.838 0.222
F 0.581 0.384 0.791
F 0.099 0.645 0.101
F 0.286 0.931 0.337
F 0.662 0.828 0.408
F 0.853 0.981 0.627
F 0.581 0.120 0.269
F 0.291 0.403 0.643
F 0.888 0.080 0.794
F 0.661 0.565 0.098
F 0.902 0.108 0.402
F 0.974 0.319 0.224
F 0.589 0.285 0.478
F 0.497 0.128 0.941
F 0.043 0.107 0.079
F 0.887 0.678 0.915
F 0.455 0.594 0.906
F 0.334 0.849 0.125
F 0.808 0.908 0.052
F 0.361 0.338 0.052
F 0.734 0.328 0.962
Y has 8 F at 2.16–2.36 Å; Si has 4 or 6 F at 1.56–1.73 Å; Se has 4 F at 1.69–1.98 Å.

The relaxation of S20 on the coarser k-mesh, printed by the script:
step   energy/eV  volume/Å³  force/(eV/Å)  pressure/GPa  cycles
   1  -306.92283    578.714        1.1553         1.889      13
   2  -306.93436    567.209        1.1536         2.256      14
   3  -307.05963    565.807        0.1208         0.032      13
   4  -307.03319    566.002        0.3346        -0.312      11
   5  -307.06381    565.389        0.1714         0.011      11
   6    -307.068    564.714        0.1071         0.008      10
   7    -307.074     564.21        0.0635        -0.009      11
   8  -307.07357    563.748        0.0771         0.016      11
   9  -307.07604    563.819         0.022         0.016      11

VASP's OSZICAR for S20, on the final 4×3×2 k-mesh:
       N       E                     dE             d eps       ncg     rms          rms(c)
DAV:   1    -0.307200881413E+03   -0.30720E+03   -0.59278E+00  6720   0.170E+01    0.435E+00
DAV:   2    -0.307088713818E+03    0.11217E+00   -0.72641E-01  7328   0.580E+00    0.308E+00
DAV:   3    -0.307080049862E+03    0.86640E-02   -0.89936E-02  7312   0.144E+00    0.147E+00
DAV:   4    -0.307078667375E+03    0.13825E-02   -0.16864E-02  7496   0.102E+00    0.512E-01
DAV:   5    -0.307076749310E+03    0.19181E-02   -0.38496E-03  7568   0.445E-01    0.142E-01
DAV:   6    -0.307076610238E+03    0.13907E-03   -0.18908E-03  7632   0.238E-01    0.110E-01
DAV:   7    -0.307076392364E+03    0.21787E-03   -0.23764E-04  8712   0.197E-01    0.289E-02
DAV:   8    -0.307076393716E+03   -0.13516E-05   -0.30382E-04  7456   0.102E-01    0.273E-02
DAV:   9    -0.307076371956E+03    0.21760E-04   -0.19818E-05  4104   0.599E-02    0.191E-02
DAV:  10    -0.307076381381E+03   -0.94254E-05   -0.58907E-05  5392   0.523E-02
   1 F= -.30707638E+03 E0= -.30707638E+03  d E =-.230924E-15

S22, as DFT relaxed it:
P1; a 6.118, b 7.588, c 12.167, α 78.4, β 83.9, γ 80.8
Y 0.291 0.698 0.117
Y 0.686 0.299 0.207
Si 0.181 0.239 0.068
Si 0.801 0.770 0.246
Si 0.297 0.046 0.456
Se 0.739 0.430 0.497
Se 0.728 0.698 0.877
Se 0.150 0.081 0.799
F 0.541 0.802 0.202
F 0.954 0.928 0.889
F 0.704 0.751 0.379
F 0.090 0.985 0.691
F 0.730 0.556 0.602
F 0.166 0.473 0.050
F 0.077 0.239 0.204
F 0.444 0.214 0.106
F 0.728 0.240 0.597
F 0.462 0.484 0.489
F 0.712 0.254 0.394
F 0.198 0.009 0.090
F 0.817 0.540 0.258
F 0.476 0.975 0.542
F 0.163 0.232 0.477
F 0.653 0.850 0.758
F 0.266 0.249 0.934
F 0.967 0.609 0.806
F 0.615 0.537 0.071
F 0.911 0.263 0.039
F 0.411 0.083 0.333
F 0.591 0.537 0.848
F 0.134 0.906 0.462
F 0.791 0.996 0.229
F 0.378 0.464 0.251
F 0.411 0.804 0.940
F 0.923 0.243 0.794
F 0.287 0.236 0.697
F 0.067 0.741 0.279
F 0.907 0.776 0.109
Y has 8 F at 2.17–2.38 Å; Si has 4 or 6 F at 1.55–1.73 Å; Se has 3 or 4 F at 1.69–1.91 Å.

The relaxation of S22 on the coarser k-mesh, printed by the script:
step   energy/eV  volume/Å³  force/(eV/Å)  pressure/GPa  cycles
   1  -307.02222    560.265        1.2162         1.948      11
   2   -307.0343    549.126        1.2525         2.356      12
   3  -307.16552    548.117        0.1754          0.08      10
   4  -307.16595     547.09        0.1687        -0.118      10
   5  -307.17398    547.937        0.0772        -0.093      10
   6  -307.17386    546.987        0.0741        -0.026      11
   7  -307.17767    545.709        0.0477        -0.012      11
   8  -307.17744    545.862        0.0532        -0.138       9
   9  -307.17959    544.632        0.0337        -0.004      11

VASP's OSZICAR for S22, on the final 4×3×2 k-mesh:
       N       E                     dE             d eps       ncg     rms          rms(c)
DAV:   1    -0.307304753856E+03   -0.30730E+03   -0.58509E+00  6720   0.172E+01    0.430E+00
DAV:   2    -0.307193077124E+03    0.11168E+00   -0.74838E-01  7376   0.612E+00    0.313E+00
DAV:   3    -0.307183834640E+03    0.92425E-02   -0.91167E-02  7232   0.148E+00    0.149E+00
DAV:   4    -0.307182084688E+03    0.17500E-02   -0.17451E-02  7488   0.102E+00    0.525E-01
DAV:   5    -0.307179884878E+03    0.21998E-02   -0.41018E-03  7696   0.482E-01    0.152E-01
DAV:   6    -0.307179755591E+03    0.12929E-03   -0.21564E-03  7536   0.257E-01    0.113E-01
DAV:   7    -0.307179512672E+03    0.24292E-03   -0.26898E-04  8424   0.210E-01    0.312E-02
DAV:   8    -0.307179515065E+03   -0.23930E-05   -0.33550E-04  7368   0.107E-01    0.352E-02
DAV:   9    -0.307179500604E+03    0.14461E-04   -0.33552E-05  4872   0.543E-02    0.221E-02
DAV:  10    -0.307179505130E+03   -0.45256E-05   -0.29607E-05  4408   0.463E-02
   1 F= -.30717951E+03 E0= -.30717951E+03  d E =-.275778E-17

S23, as DFT relaxed it:
P1; a 5.998, b 7.599, c 12.698, α 87.6, β 76.5, γ 79.0
Y 0.376 0.039 0.021
Y 0.977 0.400 0.941
Si 0.917 0.920 0.889
Si 0.788 0.697 0.313
Si 0.440 0.522 0.073
Se 0.477 0.971 0.680
Se 0.799 0.439 0.648
Se 0.255 0.231 0.305
F 0.984 0.243 0.605
F 0.471 0.206 0.649
F 0.323 0.236 0.890
F 0.525 0.720 0.691
F 0.230 0.378 0.410
F 0.900 0.753 0.403
F 0.765 0.940 0.618
F 0.710 0.455 0.527
F 0.649 0.927 0.860
F 0.767 0.933 0.021
F 0.581 0.504 0.939
F 0.321 0.525 0.204
F 0.988 0.576 0.597
F 0.544 0.171 0.301
F 0.973 0.419 0.767
F 0.885 0.790 0.205
F 0.385 0.950 0.566
F 0.047 0.917 0.760
F 0.033 0.203 0.070
F 0.517 0.756 0.348
F 0.847 0.488 0.298
F 0.160 0.078 0.397
F 0.400 0.747 0.067
F 0.709 0.513 0.097
F 0.184 0.526 0.039
F 0.488 0.289 0.075
F 0.324 0.027 0.201
F 0.171 0.913 0.926
F 0.863 0.150 0.890
F 0.957 0.694 0.895
Y has 8 F at 2.16–2.38 Å; Si has 4 or 6 F at 1.56–1.74 Å; Se has 4 F at 1.69–2.01 Å.

The relaxation of S23 on the coarser k-mesh, printed by the script:
step   energy/eV  volume/Å³  force/(eV/Å)  pressure/GPa  cycles
   1  -306.91246    565.872        1.1676         1.946      14
   2  -306.92211    554.621        1.2043         2.333      14
   3  -307.04548    554.471        0.1577         0.054      13
   4  -307.04776      553.1        0.1393        -0.129      10
   5  -307.05519    553.942         0.056        -0.015      12
   6  -307.05154    552.332        0.1776         0.055      10
   7  -307.05859    552.492        0.0364         0.003      12

VASP's OSZICAR for S23, on the final 4×3×2 k-mesh:
       N       E                     dE             d eps       ncg     rms          rms(c)
DAV:   1    -0.307187650720E+03   -0.30719E+03   -0.58732E+00  6768   0.170E+01    0.437E+00
DAV:   2    -0.307071072954E+03    0.11658E+00   -0.72864E-01  7376   0.590E+00    0.310E+00
DAV:   3    -0.307062844049E+03    0.82289E-02   -0.91691E-02  7368   0.144E+00    0.148E+00
DAV:   4    -0.307061408426E+03    0.14356E-02   -0.17578E-02  7496   0.102E+00    0.519E-01
DAV:   5    -0.307059331102E+03    0.20773E-02   -0.37756E-03  7672   0.472E-01    0.140E-01
DAV:   6    -0.307059175700E+03    0.15540E-03   -0.20027E-03  7584   0.246E-01    0.113E-01
DAV:   7    -0.307058936152E+03    0.23955E-03   -0.27248E-04  8896   0.211E-01    0.321E-02
DAV:   8    -0.307058946728E+03   -0.10576E-04   -0.34124E-04  7440   0.111E-01    0.311E-02
DAV:   9    -0.307058922008E+03    0.24721E-04   -0.22157E-05  4488   0.570E-02    0.214E-02
DAV:  10    -0.307058929136E+03   -0.71286E-05   -0.49404E-05  5552   0.518E-02
   1 F= -.30705893E+03 E0= -.30705893E+03  d E =-.241095E-44

S25, as DFT relaxed it:
P1; a 6.165, b 7.604, c 12.184, α 100.3, β 91.9, γ 100.0
Y 0.257 0.768 0.437
Y 0.664 0.105 0.356
Si 0.769 0.613 0.313
Si 0.155 0.257 0.483
Si 0.284 0.323 0.082
Se 0.950 0.273 0.753
Se 0.675 0.817 0.064
Se 0.220 0.814 0.783
F 0.466 0.257 0.007
F 0.681 0.564 0.179
F 0.412 0.678 0.777
F 0.408 0.009 0.791
F 0.356 0.917 0.302
F 0.742 0.392 0.321
F 0.415 0.256 0.444
F 0.247 0.789 0.622
F 0.054 0.206 0.036
F 0.886 0.256 0.516
F 0.776 0.283 0.858
F 0.274 0.526 0.077
F 0.511 0.613 0.355
F 0.049 0.185 0.349
F 0.971 0.041 0.774
F 0.187 0.343 0.837
F 0.238 0.316 0.618
F 0.686 0.053 0.169
F 0.243 0.842 0.931
F 0.873 0.678 0.448
F 0.701 0.631 0.962
F 0.949 0.514 0.757
F 0.329 0.295 0.204
F 0.700 0.948 0.964
F 0.948 0.849 0.100
F 0.568 0.954 0.491
F 0.125 0.032 0.495
F 0.183 0.476 0.469
F 0.036 0.617 0.279
F 0.798 0.840 0.308
Y has 8 F at 2.17–2.36 Å; Si has 4 or 6 F at 1.56–1.72 Å; Se has 4 F at 1.69–2.00 Å.

The relaxation of S25 on the coarser k-mesh, printed by the script:
step   energy/eV  volume/Å³  force/(eV/Å)  pressure/GPa  cycles
   1  -306.93931    565.152         1.173         1.921      12
   2  -306.94533    553.918        1.1818         2.348      12
   3  -307.07012    555.663         0.151         0.044      12
   4  -307.07708     553.77        0.1568        -0.117      10
   5  -307.08094    554.501        0.0845        -0.049      11
   6  -307.08416    554.348        0.0518          0.03      11
   7  -307.08419    553.717         0.048             0      11
   8    -307.086    554.085        0.0455        -0.142       9
   9   -307.0854    552.288        0.0597        -0.003       9
  10  -307.08667    552.316        0.0369         0.054      11

VASP's OSZICAR for S25, on the final 4×3×2 k-mesh:
       N       E                     dE             d eps       ncg     rms          rms(c)
DAV:   1    -0.307199342547E+03   -0.30720E+03   -0.57792E+00  6712   0.178E+01    0.426E+00
DAV:   2    -0.307104030397E+03    0.95312E-01   -0.86973E-01  7432   0.673E+00    0.321E+00
DAV:   3    -0.307093000873E+03    0.11030E-01   -0.84380E-02  7360   0.152E+00    0.154E+00
DAV:   4    -0.307089859107E+03    0.31418E-02   -0.14304E-02  7576   0.976E-01    0.554E-01
DAV:   5    -0.307087090215E+03    0.27689E-02   -0.37963E-03  7576   0.531E-01    0.153E-01
DAV:   6    -0.307086739194E+03    0.35102E-03   -0.29180E-03  7696   0.310E-01    0.121E-01
DAV:   7    -0.307086269196E+03    0.47000E-03   -0.39422E-04  8224   0.269E-01    0.430E-02
DAV:   8    -0.307086281432E+03   -0.12236E-04   -0.65701E-04  7528   0.147E-01    0.458E-02
DAV:   9    -0.307086236545E+03    0.44886E-04   -0.36632E-05  5336   0.910E-02    0.277E-02
DAV:  10    -0.307086235933E+03    0.61269E-06   -0.90173E-05  6528   0.664E-02
   1 F= -.30708624E+03 E0= -.30708624E+03  d E =-.533506E-27

S28, as DFT relaxed it:
P1; a 6.109, b 7.612, c 12.134, α 93.5, β 90.6, γ 99.4
Y 0.557 0.878 0.900
Y 0.142 0.497 0.811
Si 0.674 0.409 0.947
Si 0.022 0.977 0.773
Si 0.476 0.293 0.555
Se 0.027 0.687 0.530
Se 0.160 0.831 0.133
Se 0.749 0.192 0.215
F 0.291 0.999 0.815
F 0.943 0.955 0.907
F 0.091 0.984 0.642
F 0.822 0.070 0.319
F 0.306 0.742 0.539
F 0.613 0.390 0.078
F 0.977 0.353 0.225
F 0.404 0.390 0.908
F 0.026 0.523 0.428
F 0.074 0.488 0.628
F 0.397 0.306 0.678
F 0.654 0.184 0.925
F 0.929 0.062 0.124
F 0.274 0.236 0.475
F 0.599 0.485 0.531
F 0.257 0.959 0.249
F 0.692 0.639 0.964
F 0.934 0.724 0.201
F 0.015 0.838 0.430
F 0.950 0.428 0.976
F 0.753 0.437 0.814
F 0.304 0.666 0.162
F 0.641 0.157 0.546
F 0.038 0.200 0.788
F 0.443 0.671 0.768
F 0.240 0.708 0.944
F 0.623 0.320 0.317
F 0.466 0.950 0.072
F 0.748 0.955 0.741
F 0.002 0.749 0.762
Y has 8 F at 2.17–2.38 Å; Si has 4 or 6 F at 1.55–1.74 Å; Se has 3 or 4 F at 1.69–1.91 Å.

The relaxation of S28 on the coarser k-mesh, printed by the script:
step   energy/eV  volume/Å³  force/(eV/Å)  pressure/GPa  cycles
   1  -306.98273    567.744        1.2046         1.927      12
   2    -306.993    556.455        1.2323         2.362      13
   3  -307.11642    557.076        0.1665         0.028      10
   4  -307.12477    556.651        0.1231         -0.22      11
   5  -307.12986    557.074        0.0772        -0.163       9
   6  -307.13189    554.518        0.0559         0.063      11
   7  -307.13277    553.855        0.0499         0.004      11
   8  -307.13445    555.025        0.0419        -0.115      11
   9  -307.13541    555.536        0.0394        -0.089      11

VASP's OSZICAR for S28, on the final 4×3×2 k-mesh:
       N       E                     dE             d eps       ncg     rms          rms(c)
DAV:   1    -0.307263007192E+03   -0.30726E+03   -0.59055E+00  6720   0.171E+01    0.431E+00
DAV:   2    -0.307148462022E+03    0.11455E+00   -0.74204E-01  7384   0.602E+00    0.312E+00
DAV:   3    -0.307139759671E+03    0.87024E-02   -0.90976E-02  7272   0.145E+00    0.150E+00
DAV:   4    -0.307138269410E+03    0.14903E-02   -0.17621E-02  7456   0.101E+00    0.525E-01
DAV:   5    -0.307136153199E+03    0.21162E-02   -0.41127E-03  7632   0.474E-01    0.146E-01
DAV:   6    -0.307136051032E+03    0.10217E-03   -0.20475E-03  7624   0.250E-01    0.112E-01
DAV:   7    -0.307135839209E+03    0.21182E-03   -0.24253E-04  7936   0.189E-01    0.280E-02
DAV:   8    -0.307135832200E+03    0.70094E-05   -0.29320E-04  7280   0.996E-02    0.312E-02
DAV:   9    -0.307135816933E+03    0.15267E-04   -0.28621E-05  4320   0.515E-02    0.187E-02
DAV:  10    -0.307135824272E+03   -0.73389E-05   -0.32863E-05  4824   0.475E-02
   1 F= -.30713582E+03 E0= -.30713582E+03  d E =-.250069E-22

S29, as DFT relaxed it:
P1; a 6.200, b 7.674, c 11.882, α 81.6, β 87.8, γ 80.5
Y 0.109 0.689 0.097
Y 0.707 0.037 0.193
Si 0.234 0.173 0.072
Si 0.585 0.550 0.233
Si 0.098 0.287 0.484
Se 0.680 0.761 0.480
Se 0.109 0.497 0.820
Se 0.545 0.851 0.878
F 0.313 0.558 0.261
F 0.278 0.726 0.920
F 0.665 0.997 0.379
F 0.749 0.960 0.813
F 0.708 0.890 0.581
F 0.220 0.393 0.078
F 0.996 0.843 0.240
F 0.501 0.161 0.028
F 0.659 0.583 0.586
F 0.404 0.806 0.473
F 0.024 0.232 0.372
F 0.255 0.950 0.063
F 0.614 0.330 0.223
F 0.344 0.209 0.504
F 0.067 0.496 0.474
F 0.039 0.691 0.730
F 0.151 0.216 0.938
F 0.248 0.398 0.708
F 0.511 0.607 0.095
F 0.973 0.184 0.120
F 0.644 0.508 0.370
F 0.884 0.413 0.792
F 0.956 0.212 0.586
F 0.562 0.775 0.241
F 0.326 0.118 0.206
F 0.914 0.609 0.940
F 0.359 0.999 0.797
F 0.583 0.702 0.783
F 0.852 0.545 0.193
F 0.817 0.887 0.050
Y has 8 or 9 F at 2.17–2.47 Å; Si has 4 or 6 F at 1.56–1.73 Å; Se has 3 or 4 F at 1.69–2.02 Å.

The relaxation of S29 on the coarser k-mesh, printed by the script:
step   energy/eV  volume/Å³  force/(eV/Å)  pressure/GPa  cycles
   1  -306.99561    560.933        1.1828         1.975      11
   2  -307.00121    549.781        1.2107         2.432      12
   3  -307.11615    551.382        0.3602          0.02      12
   4  -307.13319    550.379        0.1313         -0.23      12
   5  -307.13573    552.107        0.0973        -0.071      11
   6  -307.13618    552.413        0.1342         0.093      10
   7   -307.1386     550.21        0.2701         0.053      10
   8  -307.14271    550.575        0.0794        -0.092      12
   9  -307.14467    551.662        0.0335        -0.087       9

VASP's OSZICAR for S29, on the final 4×3×2 k-mesh:
       N       E                     dE             d eps       ncg     rms          rms(c)
DAV:   1    -0.307276373814E+03   -0.30728E+03   -0.58947E+00  6736   0.171E+01    0.432E+00
DAV:   2    -0.307157751622E+03    0.11862E+00   -0.75951E-01  7360   0.611E+00    0.313E+00
DAV:   3    -0.307148987590E+03    0.87640E-02   -0.92443E-02  7272   0.147E+00    0.153E+00
DAV:   4    -0.307147286126E+03    0.17015E-02   -0.17760E-02  7472   0.104E+00    0.534E-01
DAV:   5    -0.307144971853E+03    0.23143E-02   -0.43702E-03  7648   0.480E-01    0.149E-01
DAV:   6    -0.307144867549E+03    0.10430E-03   -0.22296E-03  7472   0.261E-01    0.118E-01
DAV:   7    -0.307144622986E+03    0.24456E-03   -0.26874E-04  8488   0.208E-01    0.285E-02
DAV:   8    -0.307144613297E+03    0.96896E-05   -0.31179E-04  7520   0.104E-01    0.296E-02
DAV:   9    -0.307144587963E+03    0.25333E-04   -0.28899E-05  4808   0.568E-02    0.208E-02
DAV:  10    -0.307144596160E+03   -0.81967E-05   -0.51573E-05  5288   0.454E-02
   1 F= -.30714460E+03 E0= -.30714460E+03  d E =-.325744E-17

S31, as DFT relaxed it:
P1; a 6.135, b 7.624, c 12.531, α 101.3, β 96.1, γ 100.3
Y 0.539 0.229 0.047
Y 0.939 0.554 0.965
Si 0.378 0.614 0.391
Si 0.027 0.062 0.918
Si 0.448 0.717 0.087
Se 0.731 0.108 0.324
Se 0.502 0.889 0.725
Se 0.701 0.382 0.646
F 0.899 0.003 0.400
F 0.304 0.538 0.493
F 0.576 0.246 0.229
F 0.186 0.715 0.119
F 0.892 0.247 0.632
F 0.487 0.115 0.696
F 0.231 0.490 0.285
F 0.342 0.815 0.405
F 0.153 0.140 0.051
F 0.914 0.992 0.788
F 0.631 0.610 0.389
F 0.056 0.285 0.908
F 0.232 0.818 0.663
F 0.620 0.853 0.608
F 0.893 0.315 0.385
F 0.508 0.652 0.728
F 0.559 0.790 0.219
F 0.884 0.075 0.220
F 0.615 0.368 0.912
F 0.837 0.544 0.588
F 0.906 0.515 0.780
F 0.562 0.262 0.513
F 0.470 0.935 0.072
F 0.002 0.843 0.932
F 0.864 0.409 0.095
F 0.425 0.495 0.099
F 0.292 0.061 0.886
F 0.771 0.064 0.958
F 0.323 0.638 0.954
F 0.702 0.716 0.048
Y has 8 F at 2.16–2.38 Å; Si has 4 or 6 F at 1.56–1.71 Å; Se has 4 F at 1.69–2.01 Å.

The relaxation of S31 on the coarser k-mesh, printed by the script:
step   energy/eV  volume/Å³  force/(eV/Å)  pressure/GPa  cycles
   1  -306.94198    573.932        1.1994         1.901      14
   2  -306.95143    562.519        1.1835         2.237      14
   3  -307.07606    558.612        0.1606         0.133      14
   4  -307.08467    561.447        0.1294        -0.309      12
   5  -307.08565    561.623         0.115        -0.089      10
   6  -307.09176    559.082        0.1083         0.158      11
   7  -307.09352    559.124        0.0659         -0.03      10
   8  -307.09651    559.466        0.0375        -0.099      11

VASP's OSZICAR for S31, on the final 4×3×2 k-mesh:
       N       E                     dE             d eps       ncg     rms          rms(c)
DAV:   1    -0.307219634191E+03   -0.30722E+03   -0.59050E+00  6744   0.171E+01    0.434E+00
DAV:   2    -0.307109509990E+03    0.11012E+00   -0.73728E-01  7392   0.590E+00    0.310E+00
DAV:   3    -0.307100710476E+03    0.87995E-02   -0.89978E-02  7360   0.147E+00    0.147E+00
DAV:   4    -0.307099220685E+03    0.14898E-02   -0.16396E-02  7536   0.101E+00    0.519E-01
DAV:   5    -0.307097264902E+03    0.19558E-02   -0.37794E-03  7624   0.452E-01    0.143E-01
DAV:   6    -0.307097105417E+03    0.15949E-03   -0.19825E-03  7632   0.244E-01    0.113E-01
DAV:   7    -0.307096854766E+03    0.25065E-03   -0.24371E-04  8800   0.218E-01    0.314E-02
DAV:   8    -0.307096860419E+03   -0.56530E-05   -0.35690E-04  7448   0.111E-01    0.295E-02
DAV:   9    -0.307096832399E+03    0.28020E-04   -0.22792E-05  4624   0.687E-02    0.227E-02
DAV:  10    -0.307096839796E+03   -0.73971E-05   -0.72236E-05  5696   0.525E-02
   1 F= -.30709684E+03 E0= -.30709684E+03  d E =-.554195E-17

S32, as DFT relaxed it:
P1; a 6.197, b 7.647, c 11.930, α 97.8, β 90.7, γ 100.7
Y 0.338 0.829 0.573
Y 0.931 0.485 0.663
Si 0.444 0.346 0.530
Si 0.821 0.972 0.696
Si 0.274 0.357 0.925
Se 0.853 0.765 0.951
Se 0.431 0.959 0.252
Se 0.987 0.322 0.310
F 0.129 0.804 0.940
F 0.799 0.747 0.706
F 0.878 0.951 0.054
F 0.542 0.414 0.666
F 0.812 0.092 0.316
F 0.180 0.338 0.569
F 0.075 0.331 0.003
F 0.712 0.356 0.496
F 0.475 0.025 0.119
F 0.419 0.548 0.964
F 0.555 0.957 0.734
F 0.140 0.519 0.270
F 0.173 0.851 0.206
F 0.720 0.912 0.561
F 0.112 0.207 0.205
F 0.359 0.841 0.390
F 0.869 0.534 0.849
F 0.033 0.639 0.521
F 0.850 0.631 0.054
F 0.551 0.780 0.212
F 0.836 0.191 0.685
F 0.464 0.567 0.514
F 0.424 0.130 0.551
F 0.911 0.019 0.831
F 0.233 0.672 0.711
F 0.080 0.981 0.651
F 0.193 0.352 0.799
F 0.416 0.210 0.930
F 0.361 0.283 0.395
F 0.771 0.355 0.231
Y has 8 F at 2.16–2.37 Å; Si has 4 or 6 F at 1.55–1.72 Å; Se has 4 F at 1.69–2.03 Å.

The relaxation of S32 on the coarser k-mesh, printed by the script:
step   energy/eV  volume/Å³  force/(eV/Å)  pressure/GPa  cycles
   1  -306.94494     560.02        1.1941         1.968      12
   2  -306.95016    548.887        1.2023          2.43      14
   3  -307.07525    551.122        0.2061         0.098      10
   4  -307.06592    550.482        0.2172        -0.174      10
   5  -307.08089     551.69        0.0672        -0.027      11
   6   -307.0788    550.548        0.1028         -0.07      11
   7  -307.08455    550.036        0.0361         0.003      11

VASP's OSZICAR for S32, on the final 4×3×2 k-mesh:
       N       E                     dE             d eps       ncg     rms          rms(c)
DAV:   1    -0.307208856906E+03   -0.30721E+03   -0.57927E+00  6720   0.174E+01    0.429E+00
DAV:   2    -0.307100821627E+03    0.10804E+00   -0.81344E-01  7464   0.650E+00    0.318E+00
DAV:   3    -0.307090887963E+03    0.99337E-02   -0.88362E-02  7384   0.149E+00    0.152E+00
DAV:   4    -0.307088567402E+03    0.23206E-02   -0.16329E-02  7528   0.983E-01    0.539E-01
DAV:   5    -0.307086046141E+03    0.25213E-02   -0.37018E-03  7688   0.523E-01    0.153E-01
DAV:   6    -0.307085799655E+03    0.24649E-03   -0.25438E-03  7648   0.288E-01    0.119E-01
DAV:   7    -0.307085474032E+03    0.32562E-03   -0.35838E-04  8296   0.228E-01    0.354E-02
DAV:   8    -0.307085456572E+03    0.17460E-04   -0.46768E-04  7456   0.126E-01    0.407E-02
DAV:   9    -0.307085427273E+03    0.29299E-04   -0.45946E-05  5536   0.693E-02    0.241E-02
DAV:  10    -0.307085438091E+03   -0.10818E-04   -0.39615E-05  5128   0.530E-02
   1 F= -.30708544E+03 E0= -.30708544E+03  d E =-.103610E-28

S33, as DFT relaxed it:
P1; a 6.160, b 7.552, c 12.260, α 77.0, β 75.8, γ 81.1
Y 0.476 0.126 0.013
Y 0.094 0.521 0.928
Si 0.007 0.063 0.875
Si 0.972 0.687 0.289
Si 0.570 0.592 0.059
Se 0.889 0.036 0.597
Se 0.575 0.546 0.686
Se 0.432 0.216 0.319
F 0.247 0.623 0.744
F 0.045 0.198 0.485
F 0.849 0.464 0.623
F 0.438 0.371 0.877
F 0.713 0.199 0.264
F 0.020 0.481 0.279
F 0.115 0.881 0.575
F 0.127 0.073 0.738
F 0.746 0.088 0.845
F 0.864 0.061 0.013
F 0.714 0.609 0.918
F 0.447 0.560 0.196
F 0.541 0.677 0.558
F 0.434 0.009 0.406
F 0.482 0.362 0.660
F 0.475 0.318 0.424
F 0.771 0.998 0.494
F 0.743 0.842 0.691
F 0.152 0.283 0.060
F 0.074 0.817 0.175
F 0.076 0.715 0.388
F 0.712 0.738 0.317
F 0.548 0.821 0.047
F 0.828 0.573 0.090
F 0.323 0.618 0.016
F 0.595 0.362 0.065
F 0.427 0.065 0.202
F 0.258 0.038 0.914
F 0.997 0.298 0.857
F 0.017 0.832 0.899
Y has 8 F at 2.18–2.36 Å; Si has 4 or 6 F at 1.56–1.73 Å; Se has 3 or 4 F at 1.68–2.01 Å.

The relaxation of S33 on the coarser k-mesh, printed by the script:
step   energy/eV  volume/Å³  force/(eV/Å)  pressure/GPa  cycles
   1  -306.95258    549.376        1.1667         1.972      11
   2  -306.96322    538.456        1.1885         2.466      12
   3  -307.09352    538.641        0.2263         0.208      12
   4  -307.08615    537.311        0.2256        -0.222      10
   5  -307.10421    537.406        0.0799        -0.072      10
   6  -307.10324    536.537        0.1244        -0.145      11
   7  -307.10775     537.14        0.0745        -0.104      11
   8  -307.10729    536.437        0.0734        -0.104       9
   9   -307.1086    535.108        0.0661         0.006      11
  10  -307.10845    535.921        0.0573        -0.034      11
  11  -307.10995    535.848        0.0204         0.005      11

VASP's OSZICAR for S33, on the final 4×3×2 k-mesh:
       N       E                     dE             d eps       ncg     rms          rms(c)
DAV:   1    -0.307235057416E+03   -0.30724E+03   -0.58915E+00  6720   0.171E+01    0.435E+00
DAV:   2    -0.307123320172E+03    0.11174E+00   -0.72319E-01  7416   0.595E+00    0.311E+00
DAV:   3    -0.307114161454E+03    0.91587E-02   -0.91164E-02  7312   0.146E+00    0.147E+00
DAV:   4    -0.307112511250E+03    0.16502E-02   -0.17523E-02  7528   0.103E+00    0.514E-01
DAV:   5    -0.307110437786E+03    0.20735E-02   -0.39549E-03  7680   0.455E-01    0.147E-01
DAV:   6    -0.307110255130E+03    0.18266E-03   -0.19441E-03  7720   0.239E-01    0.109E-01
DAV:   7    -0.307110004754E+03    0.25038E-03   -0.29053E-04  8440   0.210E-01    0.330E-02
DAV:   8    -0.307110008895E+03   -0.41413E-05   -0.34021E-04  7464   0.108E-01    0.321E-02
DAV:   9    -0.307109982487E+03    0.26409E-04   -0.26716E-05  4656   0.554E-02    0.219E-02
DAV:  10    -0.307109976884E+03    0.56028E-05   -0.50161E-05  5512   0.468E-02
   1 F= -.30710998E+03 E0= -.30710998E+03  d E =-.321787E-38

S34, as DFT relaxed it:
P1; a 6.206, b 7.634, c 12.072, α 86.6, β 86.2, γ 79.7
Y 0.374 0.458 0.000
Y 0.974 0.829 0.909
Si 0.335 0.040 0.659
Si 0.860 0.353 0.879
Si 0.482 0.929 0.039
Se 0.896 0.630 0.627
Se 0.492 0.230 0.310
Se 0.020 0.884 0.247
F 0.482 0.184 0.666
F 0.900 0.795 0.526
F 0.276 0.655 0.862
F 0.926 0.829 0.725
F 0.573 0.121 0.437
F 0.156 0.673 0.292
F 0.172 0.578 0.631
F 0.954 0.345 0.747
F 0.597 0.379 0.842
F 0.755 0.373 0.012
F 0.583 0.900 0.905
F 0.397 0.952 0.172
F 0.153 0.098 0.575
F 0.616 0.400 0.338
F 0.230 0.006 0.779
F 0.245 0.317 0.374
F 0.897 0.479 0.525
F 0.478 0.858 0.624
F 0.070 0.635 0.050
F 0.785 0.831 0.310
F 0.855 0.122 0.235
F 0.119 0.965 0.359
F 0.463 0.151 0.018
F 0.749 0.908 0.071
F 0.219 0.948 0.001
F 0.499 0.703 0.056
F 0.387 0.388 0.179
F 0.117 0.330 0.924
F 0.840 0.580 0.869
F 0.873 0.130 0.891
Y has 8 F at 2.16–2.39 Å; Si has 4 or 6 F at 1.55–1.72 Å; Se has 4 F at 1.69–2.03 Å.

The relaxation of S34 on the coarser k-mesh, printed by the script:
step   energy/eV  volume/Å³  force/(eV/Å)  pressure/GPa  cycles
   1  -306.94991    570.461        1.1978         1.924      14
   2  -306.95517    559.121        1.2259         2.364      12
   3  -307.08461    560.049        0.1944          0.07      12
   4  -307.08512     560.92        0.1877        -0.171      11
   5  -307.09365    561.387        0.0571        -0.059      11
   6  -307.09273    560.678         0.105        -0.038      11
   7  -307.09549    559.284        0.0696        -0.006      11
   8  -307.09512    560.567        0.0874        -0.075      11
   9  -307.09726    560.751        0.0307        -0.063      11

VASP's OSZICAR for S34, on the final 4×3×2 k-mesh:
       N       E                     dE             d eps       ncg     rms          rms(c)
DAV:   1    -0.307218097988E+03   -0.30722E+03   -0.58278E+00  6728   0.173E+01    0.431E+00
DAV:   2    -0.307107687336E+03    0.11041E+00   -0.77718E-01  7400   0.632E+00    0.315E+00
DAV:   3    -0.307098304303E+03    0.93830E-02   -0.91375E-02  7320   0.148E+00    0.150E+00
DAV:   4    -0.307096501391E+03    0.18029E-02   -0.17243E-02  7528   0.100E+00    0.533E-01
DAV:   5    -0.307094229350E+03    0.22720E-02   -0.38828E-03  7680   0.499E-01    0.151E-01
DAV:   6    -0.307094073588E+03    0.15576E-03   -0.23012E-03  7528   0.267E-01    0.117E-01
DAV:   7    -0.307093829958E+03    0.24363E-03   -0.29245E-04  8304   0.212E-01    0.315E-02
DAV:   8    -0.307093815102E+03    0.14856E-04   -0.36603E-04  7376   0.111E-01    0.348E-02
DAV:   9    -0.307093791106E+03    0.23996E-04   -0.38016E-05  4936   0.611E-02    0.218E-02
DAV:  10    -0.307093805277E+03   -0.14171E-04   -0.36368E-05  4912   0.489E-02    0.104E-02
DAV:  11    -0.307093819648E+03   -0.14370E-04   -0.29790E-05  4144   0.330E-02    0.442E-03
DAV:  12    -0.307093823508E+03   -0.38604E-05   -0.73649E-06  3808   0.194E-02
   1 F= -.30709382E+03 E0= -.30709382E+03  d E =-.744906E-40

S35, as DFT relaxed it:
P1; a 6.169, b 7.628, c 11.331, α 82.0, β 88.4, γ 81.2
Y 0.943 0.916 0.478
Y 0.560 0.306 0.373
Si 0.084 0.388 0.511
Si 0.424 0.837 0.336
Si 0.936 0.536 0.115
Se 0.491 0.646 0.693
Se 0.465 0.143 0.069
Se 0.059 0.074 0.782
F 0.480 0.316 0.959
F 0.111 0.661 0.120
F 0.785 0.121 0.759
F 0.346 0.842 0.482
F 0.053 0.344 0.098
F 0.154 0.859 0.307
F 0.169 0.387 0.367
F 0.048 0.892 0.672
F 0.739 0.080 0.082
F 0.020 0.372 0.655
F 0.684 0.521 0.786
F 0.461 0.005 0.958
F 0.692 0.816 0.372
F 0.102 0.161 0.520
F 0.474 0.838 0.757
F 0.290 0.578 0.795
F 0.071 0.611 0.498
F 0.488 0.847 0.192
F 0.044 0.898 0.890
F 0.652 0.092 0.522
F 0.774 0.610 0.011
F 0.032 0.216 0.892
F 0.512 0.327 0.173
F 0.804 0.520 0.236
F 0.448 0.612 0.353
F 0.731 0.732 0.610
F 0.357 0.365 0.545
F 0.816 0.415 0.472
F 0.855 0.138 0.328
F 0.407 0.066 0.323
Y has 8 or 9 F at 2.15–2.46 Å; Si has 4 or 6 F at 1.55–1.72 Å; Se has 4 F at 1.69–2.01 Å.

The relaxation of S35 on the coarser k-mesh, printed by the script:
step   energy/eV  volume/Å³  force/(eV/Å)  pressure/GPa  cycles
   1  -307.02728    536.459        1.1871          2.06      13
   2  -307.03441    525.791        1.2115         2.506      12
   3   -307.1496    526.869         0.235         0.005      13
   4  -307.16612    526.913        0.1245        -0.235      10
   5  -307.17106    526.073        0.0669        -0.029      11
   6  -307.17386    524.714        0.0619         0.001       9
   7  -307.17264     520.89        0.0957         0.083       9
   8  -307.17612    520.347        0.0917        -0.083       9
   9  -307.17513    517.593        0.3358        -0.168      11
  10  -307.18103    521.312        0.0799        -0.011      12
  11  -307.18233    521.874        0.1911        -0.172      11
  12  -307.18377     520.84        0.0631          0.01      10
  13  -307.18411    521.892        0.0287        -0.077      10

VASP's OSZICAR for S35, on the final 4×3×2 k-mesh:
       N       E                     dE             d eps       ncg     rms          rms(c)
DAV:   1    -0.307310595451E+03   -0.30731E+03   -0.57227E+00  6720   0.174E+01    0.426E+00
DAV:   2    -0.307203917025E+03    0.10668E+00   -0.84377E-01  7464   0.687E+00    0.320E+00
DAV:   3    -0.307191525346E+03    0.12392E-01   -0.91495E-02  7336   0.157E+00    0.151E+00
DAV:   4    -0.307188127308E+03    0.33980E-02   -0.17224E-02  7640   0.102E+00    0.540E-01
DAV:   5    -0.307185081965E+03    0.30453E-02   -0.41477E-03  7688   0.536E-01    0.171E-01
DAV:   6    -0.307184796040E+03    0.28593E-03   -0.30077E-03  7728   0.308E-01    0.119E-01
DAV:   7    -0.307184448318E+03    0.34772E-03   -0.40902E-04  8144   0.245E-01    0.421E-02
DAV:   8    -0.307184461232E+03   -0.12914E-04   -0.54430E-04  7440   0.134E-01    0.430E-02
DAV:   9    -0.307184447702E+03    0.13530E-04   -0.47301E-05  5624   0.661E-02    0.239E-02
DAV:  10    -0.307184458060E+03   -0.10357E-04   -0.39801E-05  5048   0.438E-02
   1 F= -.30718446E+03 E0= -.30718446E+03  d E =-.903252E-39

SiSeF8, as DFT relaxed it:
P1; a 5.134, b 5.512, c 11.056, α 90.0, β 91.2, γ 115.5
Si 0.000 0.244 0.500
Si 0.005 0.396 0.001
Se 0.289 0.876 0.330
Se 0.709 0.613 0.669
F 0.507 0.145 0.248
F 0.535 0.797 0.717
F 0.957 0.730 0.786
F 0.036 0.752 0.216
F 0.948 0.353 0.637
F 0.461 0.689 0.282
F 0.942 0.491 0.431
F 0.058 0.998 0.569
F 0.643 0.039 0.487
F 0.723 0.438 0.012
F 0.043 0.245 0.114
F 0.977 0.222 0.885
F 0.489 0.340 0.749
F 0.272 0.674 0.991
F 0.356 0.450 0.512
F 0.051 0.136 0.363
Si has 4 or 6 F at 1.56–1.70 Å; Se has 3 F at 1.70–1.71 Å.

The relaxation of SiSeF8 on the coarser k-mesh, printed by the script:
step   energy/eV  volume/Å³  force/(eV/Å)  pressure/GPa  cycles
   1  -143.01637    299.875        1.3258          2.16      12
   2  -143.03068    293.917        1.3467         2.448       9
   3  -143.12107    284.211        0.2022         0.297      13
   4  -143.10905    283.019        0.1951        -0.051      11
   5  -143.12448    284.788        0.0605        -0.007      12
   6  -143.12454    284.954        0.0857        -0.139      10
   7   -143.1252    284.047        0.0389        -0.008      11
   8  -143.12586    283.793        0.0529         0.083      13
   9   -143.1263    283.871        0.0355        -0.202      10
  10  -143.11603    279.572        0.1786         0.112      11
  11  -143.12543    281.867        0.0221         0.072      13
  12  -143.12606    282.349        0.0095         0.047      13

VASP's OSZICAR for SiSeF8, on the final 5×5×2 k-mesh:
       N       E                     dE             d eps       ncg     rms          rms(c)
DAV:   1    -0.143157110908E+03   -0.14316E+03   -0.32684E+00  6664   0.175E+01    0.290E+00
DAV:   2    -0.143128175321E+03    0.28936E-01   -0.16012E-01  7112   0.319E+00    0.236E+00
DAV:   3    -0.143126417462E+03    0.17579E-02   -0.38961E-02  7248   0.112E+00    0.837E-01
DAV:   4    -0.143126179575E+03    0.23789E-03   -0.52823E-03  7192   0.803E-01    0.178E-01
DAV:   5    -0.143126081435E+03    0.98141E-04   -0.54428E-04  7296   0.204E-01    0.364E-02
DAV:   6    -0.143126031364E+03    0.50071E-04   -0.20584E-04  7736   0.152E-01    0.404E-02
DAV:   7    -0.143125991763E+03    0.39601E-04   -0.57745E-05  6896   0.774E-02    0.119E-02
DAV:   8    -0.143125962017E+03    0.29746E-04   -0.48951E-05  6928   0.840E-02    0.130E-02
DAV:   9    -0.143125957603E+03    0.44141E-05   -0.32312E-05  6176   0.461E-02
   1 F= -.14312596E+03 E0= -.14312596E+03  d E =-.264390E-11

Y2Si3F18, as DFT relaxed it:
R-3c; a 8.725, b 8.725, c 24.729, α 90.0, β 90.0, γ 120.0
Y 12c 0.667 0.333 0.197
Si 18e 0.981 0.333 0.083
F 36f 0.779 0.565 0.262
F 36f 0.134 0.369 0.035
F 36f 0.806 0.964 0.297
Y has 9 F at 2.29–2.36 Å; Si has 6 F at 1.69–1.70 Å.

The relaxation of Y2Si3F18 on the coarser k-mesh, printed by the script:
step   energy/eV  volume/Å³  force/(eV/Å)  pressure/GPa  cycles
   1  -408.21679     542.58        0.3706         1.983       8
   2  -408.17637      553.5        0.3597         0.669      12
   3  -408.28894    543.407        0.0175        -0.045      11

VASP's OSZICAR for Y2Si3F18, on the final 3×4×3 k-mesh:
       N       E                     dE             d eps       ncg     rms          rms(c)
DAV:   1    -0.408404921354E+03   -0.40840E+03   -0.76150E+00 11048   0.162E+01    0.552E+00
DAV:   2    -0.408306914557E+03    0.98007E-01   -0.52210E-01 11768   0.374E+00    0.421E+00
DAV:   3    -0.408291187153E+03    0.15727E-01   -0.98127E-02 12040   0.123E+00    0.181E+00
DAV:   4    -0.408290761405E+03    0.42575E-03   -0.21417E-02 12088   0.912E-01    0.767E-01
DAV:   5    -0.408289375532E+03    0.13859E-02   -0.30566E-03 12160   0.221E-01    0.130E-01
DAV:   6    -0.408289394515E+03   -0.18983E-04   -0.84741E-04 12464   0.118E-01    0.104E-01
DAV:   7    -0.408289406472E+03   -0.11957E-04   -0.71982E-05  8960   0.380E-02
   1 F= -.40828941E+03 E0= -.40828941E+03  d E =-.438544E-13

Y2SiF10, as DFT relaxed it:
C2/c; a 4.288, b 20.390, c 7.138, α 90.0, β 99.8, γ 90.0
Y 4e 0.500 0.348 0.250
Y 4e 0.000 0.034 0.250
Si 4e 0.500 0.187 0.250
F 4e 0.500 0.131 0.750
F 8f 0.788 0.372 0.840
F 8f 0.291 0.247 0.329
F 8f 0.960 0.059 0.561
F 8f 0.761 0.184 0.457
F 4e 0.500 0.010 0.250
Y has 8 F at 2.19–2.36 Å; Si has 6 F at 1.67–1.69 Å.

The relaxation of Y2SiF10 on the coarser k-mesh, printed by the script:
step   energy/eV  volume/Å³  force/(eV/Å)  pressure/GPa  cycles
   1  -260.18993    306.613        0.3842         1.488       8
   2  -260.21823    307.514        0.0138         0.025      11

VASP's OSZICAR for Y2SiF10, on the final 6×4×3 k-mesh:
       N       E                     dE             d eps       ncg     rms          rms(c)
DAV:   1    -0.260291992966E+03   -0.26029E+03   -0.41556E+00 11536   0.160E+01    0.396E+00
DAV:   2    -0.260228066458E+03    0.63927E-01   -0.35361E-01 12600   0.428E+00    0.256E+00
DAV:   3    -0.260219763993E+03    0.83025E-02   -0.58210E-02 12864   0.141E+00    0.130E+00
DAV:   4    -0.260219427364E+03    0.33663E-03   -0.12207E-02 12904   0.901E-01    0.526E-01
DAV:   5    -0.260218265849E+03    0.11615E-02   -0.24047E-03 12568   0.298E-01    0.898E-02
DAV:   6    -0.260218291522E+03   -0.25672E-04   -0.47574E-04 13048   0.108E-01    0.696E-02
DAV:   7    -0.260218299653E+03   -0.81313E-05   -0.30561E-05  8864   0.432E-02    0.109E-02
DAV:   8    -0.260218300015E+03   -0.36166E-06   -0.73753E-06  5784   0.171E-02
   1 F= -.26021830E+03 E0= -.26021830E+03  d E =-.253746E-21

YSi2SeF15, as DFT relaxed it:
P1; a 5.129, b 5.136, c 9.924, α 90.0, β 89.0, γ 68.0
Y 0.136 0.025 0.000
Si 0.742 0.739 0.851
Si 0.483 0.399 0.239
Se 0.921 0.839 0.473
F 0.820 0.805 0.017
F 0.104 0.003 0.388
F 0.483 0.063 0.855
F 0.602 0.075 0.306
F 0.494 0.625 0.912
F 0.696 0.683 0.692
F 0.766 0.127 0.573
F 0.983 0.883 0.810
F 0.345 0.722 0.162
F 0.177 0.485 0.329
F 0.986 0.413 0.869
F 0.329 0.276 0.114
F 0.629 0.524 0.353
F 0.778 0.304 0.135
F 0.194 0.681 0.576
Y has 8 F at 2.21–2.34 Å; Si has 6 F at 1.62–1.76 Å; Se has 3 F at 1.69–1.70 Å.

The relaxation of YSi2SeF15 on the coarser k-mesh, printed by the script:
step   energy/eV  volume/Å³  force/(eV/Å)  pressure/GPa  cycles
   1   -154.7599    245.735        1.3499         2.166      11
   2  -154.76119    240.851        1.3575         2.814      14
   3  -154.82007    242.897        0.1374        -0.104      12
   4  -154.81683    242.963         0.151        -0.077      11
   5  -154.82294    242.958        0.0286        -0.024      10
   6  -154.82326    242.277        0.0306         0.011      11
   7  -154.82371    242.423        0.0089         0.007      11

VASP's OSZICAR for YSi2SeF15, on the final 5×5×3 k-mesh:
       N       E                     dE             d eps       ncg     rms          rms(c)
DAV:   1    -0.154849949777E+03   -0.15485E+03   -0.33832E+00  9512   0.198E+01    0.319E+00
DAV:   2    -0.154832399457E+03    0.17550E-01   -0.21896E-01 10336   0.442E+00    0.250E+00
DAV:   3    -0.154825307140E+03    0.70923E-02   -0.36026E-02 10600   0.150E+00    0.794E-01
DAV:   4    -0.154824629600E+03    0.67754E-03   -0.66210E-03 10944   0.946E-01    0.347E-01
DAV:   5    -0.154824278638E+03    0.35096E-03   -0.86126E-04 10408   0.317E-01    0.891E-02
DAV:   6    -0.154824144318E+03    0.13432E-03   -0.43392E-04 10944   0.211E-01    0.451E-02
DAV:   7    -0.154824114478E+03    0.29840E-04   -0.15977E-04 10328   0.130E-01    0.133E-02
DAV:   8    -0.154824087502E+03    0.26976E-04   -0.23911E-05  8304   0.812E-02    0.909E-03
DAV:   9    -0.154824077836E+03    0.96664E-05   -0.48704E-05  9352   0.604E-02    0.488E-03
DAV:  10    -0.154824078263E+03   -0.42753E-06   -0.20363E-05  7344   0.391E-02
   1 F= -.15482408E+03 E0= -.15482408E+03  d E =-.180364E-26

YSi2Se2F19, as DFT relaxed it:
P1; a 5.155, b 5.177, c 25.630, α 86.4, β 87.9, γ 67.7
Y 0.065 0.807 0.992
Y 0.898 0.576 0.490
Si 0.702 0.413 0.085
Si 0.621 0.193 0.433
Si 0.465 0.109 0.935
Si 0.259 0.907 0.582
Se 0.251 0.388 0.296
Se 0.684 0.325 0.673
Se 0.252 0.952 0.175
Se 0.798 0.887 0.798
F 0.335 0.601 0.618
F 0.378 0.046 0.626
F 0.931 0.027 0.607
F 0.544 0.172 0.874
F 0.717 0.781 0.939
F 0.226 0.982 0.917
F 0.756 0.439 0.416
F 0.573 0.149 0.372
F 0.945 0.938 0.435
F 0.541 0.281 0.128
F 0.578 0.731 0.109
F 0.992 0.318 0.122
F 0.850 0.096 0.055
F 0.875 0.541 0.037
F 0.422 0.518 0.043
F 0.675 0.266 0.497
F 0.508 0.941 0.457
F 0.290 0.431 0.440
F 0.229 0.437 0.941
F 0.365 0.036 0.999
F 0.712 0.209 0.960
F 0.142 0.758 0.534
F 0.172 0.204 0.541
F 0.586 0.768 0.553
F 0.975 0.170 0.711
F 0.846 0.523 0.642
F 0.973 0.657 0.752
F 0.518 0.578 0.715
F 0.538 0.073 0.744
F 0.028 0.654 0.844
F 0.422 0.123 0.244
F 0.122 0.152 0.322
F 0.974 0.061 0.217
F 0.986 0.539 0.253
F 0.047 0.630 0.341
F 0.086 0.781 0.143
F 0.433 0.654 0.212
F 0.562 0.740 0.816
Y has 8 F at 2.22–2.35 Å; Si has 6 F at 1.62–1.75 Å; Se has 3 or 4 F at 1.70–1.92 Å.

The relaxation of YSi2Se2F19 on the coarser k-mesh, printed by the script:
step   energy/eV  volume/Å³  force/(eV/Å)  pressure/GPa  cycles
   1   -378.4133    643.025        1.3112         2.283      12
   2   -378.4207    630.244        1.3361          2.88      12
   3  -378.59594    633.008        0.1596         0.055      12
   4  -378.58886    632.243        0.3039        -0.167      12
   5  -378.60175    631.491        0.0817         0.029      11
   6  -378.60429    631.429        0.0901        -0.092      10
   7  -378.60791    631.296        0.0543        -0.099       9
   8  -378.60802    630.153        0.0702          0.09      11
   9  -378.61027      630.5         0.043          0.03      11
  10  -378.61026    631.593        0.0422        -0.058      11
  11  -378.61163    631.376        0.0134         0.006      10

VASP's OSZICAR for YSi2Se2F19, on the final 5×5×1 k-mesh:
       N       E                     dE             d eps       ncg     rms          rms(c)
DAV:   1    -0.378770448590E+03   -0.37877E+03   -0.72330E+00  7920   0.169E+01    0.462E+00
DAV:   2    -0.378630764015E+03    0.13968E+00   -0.94445E-01  8610   0.601E+00    0.351E+00
DAV:   3    -0.378618191609E+03    0.12572E-01   -0.10416E-01  9075   0.138E+00    0.179E+00
DAV:   4    -0.378615669049E+03    0.25226E-02   -0.18164E-02  9075   0.966E-01    0.667E-01
DAV:   5    -0.378612668931E+03    0.30001E-02   -0.54145E-03  8940   0.517E-01    0.145E-01
DAV:   6    -0.378612645110E+03    0.23821E-04   -0.32107E-03  8835   0.287E-01    0.137E-01
DAV:   7    -0.378612373500E+03    0.27161E-03   -0.20996E-04  9750   0.156E-01    0.397E-02
DAV:   8    -0.378612291047E+03    0.82453E-04   -0.28508E-04  9030   0.104E-01    0.229E-02
DAV:   9    -0.378612259344E+03    0.31704E-04   -0.94387E-05  8235   0.602E-02    0.161E-02
DAV:  10    -0.378612243464E+03    0.15880E-04   -0.14647E-05  5010   0.408E-02    0.102E-02
DAV:  11    -0.378612234140E+03    0.93241E-05   -0.14518E-05  4860   0.442E-02
   1 F= -.37861223E+03 E0= -.37861223E+03  d E =-.155241E-37

Y2Si2SeF18, as DFT relaxed it:
C2; a 21.575, b 5.074, c 5.558, α 90.0, β 99.5, γ 90.0
Y 4c 0.314 0.345 0.669
Si 4c 0.354 0.861 0.200
Se 2a 0.000 0.004 0.000
F 4c 0.237 0.468 0.386
F 4c 0.364 0.122 0.397
F 4c 0.469 0.283 0.174
F 4c 0.225 0.419 0.842
F 4c 0.162 0.104 0.998
F 4c 0.070 0.300 0.769
F 4c 0.348 0.661 0.438
F 4c 0.428 0.460 0.773
F 4c 0.359 0.067 0.963
Y has 8 F at 2.18–2.49 Å; Si has 6 F at 1.65–1.71 Å; Se has 4 F at 1.69–1.85 Å.

The relaxation of Y2Si2SeF18 on the coarser k-mesh, printed by the script:
step   energy/eV  volume/Å³  force/(eV/Å)  pressure/GPa  cycles
   1  -201.41612    303.527        1.1546         1.958      11
   2   -201.4065    297.494        1.1602         2.831      12
   3  -201.47369    302.449        0.0774        -0.082      11
   4  -201.47603    301.815        0.0706        -0.147      11
   5  -201.48117    301.706        0.0283        -0.198       9
   6  -201.48069     299.41        0.0525        -0.034      11
   7  -201.48394     300.08        0.0246        -0.031      11

VASP's OSZICAR for Y2Si2SeF18, on the final 5×4×2 k-mesh:
       N       E                     dE             d eps       ncg     rms          rms(c)
DAV:   1    -0.201534912398E+03   -0.20153E+03   -0.35335E+00  7008   0.167E+01    0.337E+00
DAV:   2    -0.201498685642E+03    0.36227E-01   -0.35694E-01  7288   0.527E+00    0.253E+00
DAV:   3    -0.201490302834E+03    0.83828E-02   -0.47890E-02  7408   0.152E+00    0.105E+00
DAV:   4    -0.201489356337E+03    0.94650E-03   -0.93498E-03  7704   0.810E-01    0.465E-01
DAV:   5    -0.201488188744E+03    0.11676E-02   -0.14025E-03  7528   0.367E-01    0.103E-01
DAV:   6    -0.201488068568E+03    0.12018E-03   -0.88068E-04  7872   0.230E-01    0.766E-02
DAV:   7    -0.201487990268E+03    0.78300E-04   -0.19585E-04  7120   0.115E-01    0.202E-02
DAV:   8    -0.201487970230E+03    0.20038E-04   -0.99238E-05  7936   0.716E-02    0.259E-02
DAV:   9    -0.201487970703E+03   -0.47249E-06   -0.27415E-05  5224   0.468E-02
   1 F= -.20148797E+03 E0= -.20148797E+03  d E =-.370601E-37
